# Adsorption by DFT for S32: TlAgAs3AuO9

Its self-consistent runs, the preliminary ones and those for corrections included. Energies and band edges depend on the cutoff and k-points, and different programs and functionals share no zero. A gap that is reported also takes in k-points off these meshes
| Program | Functional | Cutoff (eV) | Cell | Å³/atom | k-points | Energy (eV) | Band edges on its mesh (eV) | Pressure (GPa) | Largest force (eV/Å) |
| --- | --- | --- | --- | --- | --- | --- | --- | --- | --- |
| Our DFT code | r2scan+rvv10 | 500 | Tl2Ag2Au2As6O18 | 12.942 | 12 | −103830.01253 | 9.4869 11.1349 | −0.628 | 0.0905 |
| Our DFT code | r2scan+rvv10 | 500 | Tl2Ag2Au2As6O18 | 12.899 | 12 | −103830.01640 | 9.5404 11.2001 | 0.000 | 0.0096 |
| Our DFT code | r2scan+rvv10 | 500 | Tl2Ag2Au2As6O18 | 12.899 | 37 | −103830.01717 | 9.5340 11.2001 | 0.000 | 0.0090 |
| Our DFT code | r2scan+rvv10 | 500 | O36As12Tl4Au4Ag4 | 31.524 | 4 | −207653.22220 | −0.2849 1.8742 | −0.243 | 0.0157 |
| Our DFT code | r2scan+rvv10 | 500 | O37As12Tl4Au4Ag4C1 | 30.507 | 4 | −208471.89000 | 0.1305 2.3148 | −0.233 | 0.2701 |
| Our DFT code | r2scan+rvv10 | 500 | O37As12Tl4Au4Ag4C1 | 30.507 | 4 | −208471.66154 | 0.0726 2.2556 | −0.210 | 0.3164 |
| Our DFT code | r2scan+rvv10 | 500 | O37As12Tl4Au4Ag4C1 | 30.507 | 4 | −208471.90344 | 0.1257 2.3110 | −0.245 | 0.3145 |
| Our DFT code | r2scan+rvv10 | 500 | O37As12Tl4Au4Ag4C1 | 30.507 | 4 | −208471.90357 | 0.1204 2.3052 | −0.244 | 0.3183 |
| Our DFT code | r2scan+rvv10 | 500 | O37As12Tl4Au4Ag4C1 | 30.507 | 4 | −208473.72819 | 0.2399 2.4206 | −0.238 | 0.2817 |
| Our DFT code | r2scan+rvv10 | 500 | O37As12Tl4Au4Ag4C1 | 30.507 | 4 | −208473.83790 | 0.1151 2.2828 | −0.214 | 0.2903 |
| Our DFT code | r2scan+rvv10 | 500 | O37As12Tl4Au4Ag4C1 | 30.507 | 7 | −208471.90889 | 0.0929 2.3599 | −0.245 | 0.3188 |
| Our DFT code | r2scan+rvv10 | 500 | O36As12Tl4Au4Ag4 | 31.524 | 7 | −207653.21637 | −0.3131 1.9262 | −0.243 | 0.0153 |
| Our DFT code | r2scan+rvv10 | 500 | O36As12Tl4Au4Ag4 | 31.524 | 4 | −207653.23927 | −0.2551 1.8969 | −0.156 | 0.3468 |
| Our DFT code | r2scan+rvv10 | 500 | O36As12Tl4Au4Ag4 | 31.524 | 4 | −207653.21006 | −0.2847 1.8746 | −0.242 | 0.0157 |
| Our DFT code | r2scan+rvv10 | 500 | O36As12Tl4Au4Ag4 | 31.524 | 7 | −207653.24474 | −0.2868 1.9508 | −0.158 | 0.3474 |
| Our DFT code | r2scan+rvv10 | 500 | O1C1 | 975.000 | 1 | −817.71846 | −9.3263 −1.5222 | 0.000 | 0.0030 |
